# A search for the first reaction for S99: Fr3Pd5

Its self-consistent runs, the preliminary ones and those for corrections included. Energies and band edges depend on the cutoff and k-points, and different programs and functionals share no zero
| Program | Functional | Cutoff (eV) | Cell | Å³/atom | k-points | Energy (eV) | Pressure (GPa) | Largest force (eV/Å) |
| --- | --- | --- | --- | --- | --- | --- | --- | --- |
| VASP | r2scan+rvv10 (spin) | 500 | Fr2Pd3 | 39.167 | 12 | −187.03340 |  | 0.0529 |
| VASP | r2scan+rvv10 | 600 | Fr2Pd3 | 34.993 | 18 | −187.04615 | 0.001 | 0.0167 |
| VASP | r2scan+rvv10 | 600 | Fr2Pd3 | 35.082 | 18 | −187.02482 | −0.026 | 0.0199 |
| VASP | r2scan+rvv10 (spin) | 500 | Fr2Pd3 | 35.082 | 43 | −187.02520 |  | 0.0616 |
| VASP | r2scan+rvv10 | 500 | Fr2Pd3 | 35.082 | 43 | −187.02520 |  | 0.0602 |
| VASP | r2scan+rvv10 | 600 | Fr2Pd3 | 35.082 | 82 | −187.09971 | −0.124 | 0.0605 |
| VASP | r2scan+rvv10 (spin) | 500 | Fr2O1 | 36.724 | 8 | −132.99464 |  | 0.0525 |
| VASP | r2scan+rvv10 | 600 | Fr2O1 | 34.654 | 8 | −133.01990 | 0.051 | 0.0056 |
| VASP | r2scan+rvv10 | 600 | Fr2O1 | 34.654 | 28 | −133.02119 | 0.048 | 0.0076 |
| VASP | r2scan+rvv10 (spin) | 500 | Fr6O2 | 70.805 | 4 | −389.64771 |  | 0.1524 |
| VASP | r2scan+rvv10 (spin) | 600 | Fr6O2 | 58.568 | 6 | −389.88180 | −0.002 | 0.0016 |
| VASP | r2scan+rvv10 (spin) | 600 | Fr6O2 | 58.631 | 6 | −389.88180 | −0.006 | 0.0014 |
| VASP | r2scan+rvv10 (spin) | 600 | Fr6O2 | 58.841 | 6 | −389.88180 | −0.009 | 0.0036 |
| VASP | r2scan+rvv10 | 500 | Fr6O2 | 58.841 | 12 | −389.88439 |  | 0.0059 |
| VASP | r2scan+rvv10 (spin) | 500 | Fr6O2 | 58.841 | 12 | −389.88440 |  | 0.0069 |
| VASP | r2scan+rvv10 (spin) | 600 | Fr6O2 | 58.841 | 20 | −389.86709 | −0.028 | 0.0125 |
| VASP | r2scan+rvv10 (spin) | 500 | Fr21O3 | 101.151 | 4 | −1327.85092 |  | 0.1559 |
| VASP | r2scan+rvv10 | 600 | Fr21O3 | 86.860 | 4 | −1327.84016 | −0.007 | 0.0406 |
| VASP | r2scan+rvv10 | 600 | Fr21O3 | 86.860 | 9 | −1327.92864 | 0.003 | 0.0501 |
| VASP | r2scan+rvv10 (spin) | 500 | Fr24O4 | 91.914 | 2 | −1522.86013 |  | 0.1016 |
| VASP | r2scan+rvv10 (spin) | 600 | Fr24O4 | 79.999 | 3 | −1522.78389 | −0.009 | 0.0410 |
| VASP | r2scan+rvv10 | 600 | Fr24O4 | 79.999 | 10 | −1522.65238 | 0.016 | 0.0331 |
| VASP | r2scan+rvv10 (spin) | 500 | Fr44O12 | 77.233 | 2 | −2834.24591 |  | 0.1531 |
| VASP | r2scan+rvv10 (spin) | 500 | Fr18O4 | 81.388 | 3 | −1151.24124 |  | 0.1087 |
| VASP | r2scan+rvv10 (spin) | 600 | Fr18O4 | 71.676 | 4 | −1151.28393 | −0.007 | 0.0336 |
| VASP | r2scan+rvv10 (spin) | 600 | Fr18O4 | 71.751 | 4 | −1151.28414 | −0.007 | 0.0303 |
| VASP | r2scan+rvv10 | 600 | Fr18O4 | 71.751 | 15 | −1151.26047 | 0.005 | 0.0336 |
| VASP | r2scan+rvv10 (spin) | 500 | Fr8O2 | 90.492 | 4 | −513.15472 |  | 0.1204 |
| VASP | r2scan+rvv10 | 600 | Fr8O2 | 78.680 | 5 | −513.46481 | 0.001 | 0.0238 |
| VASP | r2scan+rvv10 | 600 | Fr8O2 | 80.892 | 8 | −513.27371 | −0.040 | 0.0227 |
| VASP | r2scan+rvv10 | 600 | Fr8O2 | 77.328 | 7 | −513.25360 | 0.022 | 0.0288 |
| VASP | r2scan+rvv10 | 600 | Fr8O2 | 77.328 | 18 | −513.25664 | 0.044 | 0.0168 |
| VASP | r2scan+rvv10 (spin) | 500 | Fr2O1 | 36.915 | 12 | −132.99445 |  | 0.0085 |
| VASP | r2scan+rvv10 | 600 | Fr2O1 | 35.047 | 12 | −133.01317 | 0.004 | 0.0024 |
| VASP | r2scan+rvv10 | 600 | Fr2O1 | 35.047 | 31 | −133.01569 | −0.015 | 0.0032 |
| VASP | r2scan+rvv10 (spin) | 500 | Fr10O4 | 53.529 | 4 | −654.88805 |  | 0.2543 |
| VASP | r2scan+rvv10 | 600 | Fr10O4 | 47.214 | 4 | −655.11341 | −0.017 | 0.0248 |
| VASP | r2scan+rvv10 | 600 | Fr10O4 | 47.243 | 4 | −655.11205 | −0.045 | 0.0129 |
| VASP | r2scan+rvv10 | 600 | Fr10O4 | 47.243 | 13 | −655.06412 | −0.063 | 0.0402 |
| VASP | r2scan+rvv10 | 600 | Fr10O4 | 47.243 | 24 | −655.09118 | −0.065 | 0.0326 |
